# Elastic constants: MgGa2Ge20, polymorph F1 (part 1 of 2)

MgGa2Ge20 is treated as an alloy, with no charges.

## Elastic constants of MgGa2Ge20, polymorph F1

The elastic tensor says how hard the crystal is to deform in each way, and so whether it is mechanically stable, how stiff a polycrystal or a film of it would be, and how fast sound travels in it. It is found here by straining the cell a little, relaxing the atoms and reading the stress.

The values are for this polymorph's structure F1-1.

### The set-up

The calculations are in VASP, with the projector augmented-wave method, plane waves up to 600 eV and r²SCAN+rVV10. The cell has 23 atoms, and its k-mesh is 12×12×1, centred on Γ. Since it is treated as a metal, as this cell has no gap at rest in this functional without spin polarisation, the levels are filled by linear tetrahedra, without Blöchl's correction and ignoring SIGMA, and the strains are twice the usual ones. Both lessen the swing of the shear constants with the mesh. There is no spin polarisation or spin–orbit coupling. Every distorted cell keeps that mesh and the same Fourier grids, of which the finer is 90×90×750, so that the errors of the grids cancel between cells. VASP calculates one fixed geometry at a time, which is called a point, and a quasi-Newton optimiser outside it moves the atoms between points, with a first guess at the curvatures that it corrects as it goes. The first point of a run starts from rough orbitals in PBE.

These settings move the minimum a little, so the cell was relaxed again, from where an earlier relaxation had ended, and then the atoms alone. The points' volumes were 518.06, 507.77, 510.18, 523.34, 516.30, 513.55, 512.89, 497.92, 506.95, 507.87, 522.40, 510.32, 511.05, 510.41, 510.29, 510.34, 510.31, 510.33, 510.33, 510.33, 510.33, 510.33, 510.33 and 510.33 Å³. The second is a deliberate change, which tests the stress against the energy. A soft crystal's stress depends strongly on where its atoms sit, so the limit on forces is 3 meV/Å, or 6 after eight points. VASP's input for the last of these points was:

```
ENCUT = 600
PREC = Normal
LASPH = True
GGA_COMPAT = False
LMAXMIX = 6
LREAL = False
ISIF = 2
ALGO = Normal
EDIFF = 1.15e-06
NELM = 100
NELMIN = 14
NBANDS = 175
ISMEAR = -4
SIGMA = 0.03
NGXF = 90
NGYF = 90
NGZF = 750
NGX = 30
NGY = 30
NGZ = 240
AMIX = 0.4
AMIX_MAG = 0.6
BMIX_MAG = 0.3
AMIN = 0.1
METAGGA = R2SCAN
LUSE_VDW = True
IVDW_NL = 2
BPARAM = 11.95
CPARAM = 0.0093
```

At the first point the electrons settled in these cycles, whose columns are the step, the energy in eV, its change, the change of the band energy, the number of evaluations, and the residuals of the orbitals and of the density:

```
DAV:   1    -0.295147123279E+03   -0.29515E+03   -0.48957E+00 19140   0.325E+01    0.175E+00
DAV:   2    -0.295161949868E+03   -0.14827E-01   -0.17692E+00 22710   0.233E+01    0.219E+00
DAV:   3    -0.295196878072E+03   -0.34928E-01   -0.56205E-01 24645   0.756E+00    0.326E+00
DAV:   4    -0.295206082647E+03   -0.92046E-02   -0.12575E-01 27690   0.672E+00    0.504E+00
DAV:   5    -0.295208538967E+03   -0.24563E-02   -0.84736E-02 26535   0.656E+00    0.424E+00
DAV:   6    -0.295213216162E+03   -0.46772E-02   -0.85341E-02 21420   0.816E+00    0.294E+00
DAV:   7    -0.295219303222E+03   -0.60871E-02   -0.53028E-02 25170   0.317E+00    0.288E+00
DAV:   8    -0.295220736224E+03   -0.14330E-02   -0.21190E-02 27885   0.152E+00    0.303E+00
DAV:   9    -0.295220932227E+03   -0.19600E-03   -0.36709E-03 28260   0.427E-01    0.307E+00
DAV:  10    -0.295221003218E+03   -0.70991E-04   -0.41260E-04 27105   0.165E-01    0.313E+00
DAV:  11    -0.295220582202E+03    0.42102E-03   -0.27782E-04 20880   0.646E-01    0.347E+00
DAV:  12    -0.295220060402E+03    0.52180E-03   -0.85963E-03 21930   0.340E+00    0.277E+00
DAV:  13    -0.295220308091E+03   -0.24769E-03   -0.27988E-03 22200   0.117E+00    0.366E+00
DAV:  14    -0.295217900527E+03    0.24076E-02   -0.23871E-03 21540   0.155E+00    0.218E+00
DAV:  15    -0.295216958998E+03    0.94153E-03   -0.20510E-03 21930   0.130E+00    0.114E+00
DAV:  16    -0.295216452211E+03    0.50679E-03   -0.54491E-04 21120   0.976E-01    0.116E+00
DAV:  17    -0.295215940066E+03    0.51215E-03   -0.73926E-04 21075   0.137E+00    0.923E-01
DAV:  18    -0.295215846412E+03    0.93654E-04   -0.71560E-04 23685   0.828E-01    0.494E-01
DAV:  19    -0.295215879931E+03   -0.33520E-04   -0.54978E-04 24060   0.320E-01    0.433E-01
DAV:  20    -0.295215915212E+03   -0.35281E-04   -0.29996E-04 25545   0.124E-01    0.388E-01
DAV:  21    -0.295215919918E+03   -0.47055E-05   -0.46490E-05 24105   0.148E-01    0.437E-01
DAV:  22    -0.295215897412E+03    0.22505E-04   -0.17595E-05 23295   0.954E-02    0.525E-01
DAV:  23    -0.295215974838E+03   -0.77426E-04   -0.23131E-04 21915   0.742E-01    0.872E-02
DAV:  24    -0.295215948077E+03    0.26761E-04   -0.61116E-05 19680   0.240E-01    0.126E-01
DAV:  25    -0.295215957550E+03   -0.94727E-05   -0.40788E-05 20580   0.815E-02    0.132E-01
DAV:  26    -0.295215968386E+03   -0.10836E-04   -0.60869E-06 19290   0.378E-02    0.107E-01
DAV:  27    -0.295215970362E+03   -0.19760E-05   -0.45233E-06 16575   0.206E-02    0.104E-01
DAV:  28    -0.295215971281E+03   -0.91890E-06   -0.91554E-07 10965   0.121E-02
```

For each point the next listing has VASP's last cycle, its energy in eV and its stress, and then the largest force. The stress is in kbar, in the order xx, yy, zz, xy, yz, zx, and is positive in compression. Below, stresses are multiplied by −0.1, to be in GPa and positive in tension, and are put in the order xx, yy, zz, yz, xz, xy.

```
point 1
DAV:  28    -0.295215971281E+03   -0.91890E-06   -0.91554E-07 10965   0.121E-02
   1 F= -.29521597E+03 E0= -.29521597E+03  d E =0.000000E+00
  in kB     -14.59115   -14.59115   -11.56544     0.00000    -0.00000     0.00000
  largest force 83.3 meV/Å
point 2
DAV:  42    -0.295240569217E+03   -0.26596E-06   -0.28644E-06 11955   0.150E-02
   1 F= -.29524057E+03 E0= -.29524057E+03  d E =0.000000E+00
  in kB      -0.44794    -0.44794     2.48429     0.00000     0.00000    -0.00000
  largest force 71.6 meV/Å
point 3
DAV:  18    -0.295245120578E+03   -0.69557E-06   -0.69445E-06 15765   0.247E-02
   1 F= -.29524512E+03 E0= -.29524512E+03  d E =0.000000E+00
  in kB       7.01350     7.01350     8.27900     0.00000     0.00000    -0.00000
  largest force 31.9 meV/Å
point 4
DAV:  12    -0.295154188843E+03    0.10903E-06   -0.50367E-06 17535   0.304E-02
   1 F= -.29515419E+03 E0= -.29515419E+03  d E =0.000000E+00
  in kB      -9.81836    -9.81836   -18.78890     0.00000    -0.00000     0.00000
  largest force 147.1 meV/Å
point 5
DAV:  15    -0.295228464535E+03   -0.13388E-06   -0.26904E-06 12300   0.144E-02
   1 F= -.29522846E+03 E0= -.29522846E+03  d E =0.000000E+00
  in kB     -10.34451   -10.34451   -12.23758     0.00000    -0.00000     0.00000
  largest force 33.1 meV/Å
point 6
DAV:  22    -0.295240404084E+03   -0.75757E-06   -0.47151E-07  9450   0.109E-02
   1 F= -.29524040E+03 E0= -.29524040E+03  d E =0.000000E+00
  in kB      -4.23838    -4.23838    -4.73156     0.00000    -0.00000     0.00000
  largest force 8.0 meV/Å
point 7
DAV:  14    -0.295242340947E+03    0.11188E-05   -0.35786E-07  9660   0.775E-03
   1 F= -.29524234E+03 E0= -.29524234E+03  d E =0.000000E+00
  in kB     -13.40738   -13.40738   -15.21456     0.00000    -0.00000     0.00000
  largest force 14.7 meV/Å
point 8
DAV:  28    -0.295166275593E+03   -0.20853E-06   -0.22824E-06 12090   0.138E-02
   1 F= -.29516628E+03 E0= -.29516628E+03  d E =0.000000E+00
  in kB      10.75911    10.75911    19.50900     0.00000     0.00000     0.00000
  largest force 99.8 meV/Å
point 9
DAV:  25    -0.295240363782E+03    0.71712E-07   -0.17678E-06 11055   0.421E-02
   1 F= -.29524036E+03 E0= -.29524036E+03  d E =0.000000E+00
  in kB      -1.27466    -1.27466    -0.12586     0.00000    -0.00000     0.00000
  largest force 23.4 meV/Å
point 10
DAV:  22    -0.295242993535E+03   -0.58682E-06   -0.10364E-05 17580   0.254E-02
   1 F= -.29524299E+03 E0= -.29524299E+03  d E =0.000000E+00
  in kB       0.01365     0.01365     1.62217     0.00000     0.00000     0.00000
  largest force 18.4 meV/Å
point 11
DAV:  22    -0.295170344966E+03    0.49910E-06   -0.56390E-06 16230   0.280E-02
   1 F= -.29517034E+03 E0= -.29517034E+03  d E =0.000000E+00
  in kB     -15.66090   -15.66090   -22.54738     0.00000    -0.00000     0.00000
  largest force 112.3 meV/Å
point 12
DAV:  18    -0.295245384328E+03    0.53641E-06   -0.13123E-06 11430   0.154E-02
   1 F= -.29524538E+03 E0= -.29524538E+03  d E =0.000000E+00
  in kB      -1.87210    -1.87210    -2.20089     0.00000    -0.00000     0.00000
  largest force 12.4 meV/Å
point 13
DAV:  13    -0.295245003762E+03    0.26795E-06   -0.16643E-06  9825   0.183E-02
   1 F= -.29524500E+03 E0= -.29524500E+03  d E =0.000000E+00
  in kB      -7.40117    -7.40117    -8.24738     0.00000    -0.00000     0.00000
  largest force 16.1 meV/Å
point 14
DAV:  14    -0.295245397542E+03    0.26201E-06   -0.14401E-06  9690   0.123E-02
   1 F= -.29524540E+03 E0= -.29524540E+03  d E =0.000000E+00
  in kB      -5.63074    -5.63074    -6.06134     0.00000    -0.00000     0.00000
  largest force 9.2 meV/Å
point 15
DAV:   8    -0.295245375784E+03   -0.29739E-06   -0.29859E-06 12885   0.148E-02
   1 F= -.29524538E+03 E0= -.29524538E+03  d E =0.000000E+00
  in kB      -2.14370    -2.14370    -2.11223     0.00000    -0.00000     0.00000
  largest force 13.4 meV/Å
point 16
DAV:  10    -0.295245446843E+03   -0.63550E-06   -0.62802E-06 16725   0.204E-02
   1 F= -.29524545E+03 E0= -.29524545E+03  d E =0.000000E+00
  in kB      -3.50047    -3.50047    -3.56613     0.00000    -0.00000     0.00000
  largest force 7.1 meV/Å
point 17
DAV:   9    -0.295245402691E+03   -0.90425E-06   -0.86274E-06 18960   0.256E-02
   1 F= -.29524540E+03 E0= -.29524540E+03  d E =0.000000E+00
  in kB      -2.30718    -2.30718    -2.15619     0.00000    -0.00000    -0.00000
  largest force 9.1 meV/Å
point 18
DAV:   7    -0.295245456434E+03    0.27419E-06   -0.71336E-06 17205   0.866E-02
   1 F= -.29524546E+03 E0= -.29524546E+03  d E =0.000000E+00
  in kB      -3.33158    -3.33158    -3.32648     0.00000    -0.00000     0.00000
  largest force 3.0 meV/Å
point 19
DAV:   6    -0.295245453901E+03    0.38961E-06   -0.44147E-06 13410   0.817E-02
   1 F= -.29524545E+03 E0= -.29524545E+03  d E =0.000000E+00
  in kB      -2.65301    -2.65301    -2.68596    -0.00000    -0.00000     0.00000
  largest force 2.3 meV/Å
point 20
DAV:  10    -0.295245443212E+03   -0.10215E-05   -0.67182E-06 18090   0.380E-02
   1 F= -.29524544E+03 E0= -.29524544E+03  d E =0.000000E+00
  in kB      -2.76430    -2.76430    -2.81999    -0.00000     0.00000     0.00000
  largest force 5.2 meV/Å
point 21
DAV:   9    -0.295245461779E+03   -0.39388E-06   -0.51105E-06 15570   0.276E-02
   1 F= -.29524546E+03 E0= -.29524546E+03  d E =0.000000E+00
  in kB      -2.66734    -2.66734    -2.72064    -0.00000    -0.00000     0.00000
  largest force 2.1 meV/Å
point 22
DAV:  10    -0.295245465874E+03   -0.10307E-05   -0.11391E-05 21645   0.988E-02
   1 F= -.29524547E+03 E0= -.29524547E+03  d E =0.000000E+00
  in kB      -2.86353    -2.86353    -2.97009    -0.00000    -0.00000     0.00000
  largest force 3.3 meV/Å
point 23
DAV:  14    -0.295245472161E+03   -0.77664E-07   -0.75911E-07  9030   0.883E-03
   1 F= -.29524547E+03 E0= -.29524547E+03  d E =0.000000E+00
  in kB      -2.69951    -2.69951    -2.76995     0.00000     0.00000     0.00000
  largest force 1.9 meV/Å
point 24
DAV:  14    -0.295245470457E+03   -0.14479E-08   -0.28261E-08  8055   0.660E-03
   1 F= -.29524547E+03 E0= -.29524547E+03  d E =0.000000E+00
  in kB      -2.62052    -2.62052    -2.67888    -0.00000    -0.00000     0.00000
  largest force 1.8 meV/Å
```

The last point's cell, and its atoms' positions in Å and forces in eV/Å, follow. The atoms are in the order 1 Mg, 2 Ga and 20 Ge.

```
  volume of cell :      510.33
      direct lattice vectors                 reciprocal lattice vectors
    -2.014869306 -3.489856008 -0.000000000    -0.248155053 -0.143272387  0.018371471
     2.014869306 -3.489856008 -0.000000000     0.248155053 -0.143272387 -0.009185735
     2.014869306  1.163285336 36.288148737    -0.000000000 -0.000000000  0.027557206

 POSITION                                       TOTAL-FORCE (eV/Angst)
 -----------------------------------------------------------------------------------
      0.00000     -2.32657     26.10067         0.000000     -0.000000      0.000096
      2.01487     -1.16329     23.84907        -0.000000      0.000000     -0.000431
      2.01487     -1.16329     28.35254         0.000000     -0.000000      0.000165
     -0.00000     -2.32657      1.83118         0.000000      0.000000     -0.000397
     -0.00000     -2.32657      8.37269         0.000000      0.000000     -0.000448
     -0.00000     -4.65314     14.07814        -0.000000     -0.000000      0.000188
     -0.00000     -2.32657     18.14393        -0.000000     -0.000000      0.000491
      2.01487     -3.48986     24.69813         0.000000     -0.000000      0.001183
      2.01487     -1.16329     30.79486         0.000000     -0.000000      0.000099
      2.01487     -3.48986     27.50314        -0.000000      0.000000     -0.000774
      2.01487     -1.16329     21.40628        -0.000000      0.000000     -0.001796
      2.01487     -3.48986     17.33718        -0.000000     -0.000000      0.000278
     -0.00000     -2.32657     20.59635        -0.000000     -0.000000      0.000746
      0.00000     -2.32657     34.05573         0.000000     -0.000000      0.000382
      0.00000     -2.32657     31.60393         0.000000      0.000000     -0.000228
     -0.00000     -4.65314      1.02588        -0.000000      0.000000     -0.000168
      0.00000     -2.32657     10.82103        -0.000000     -0.000000     -0.000126
      2.01487     -3.48986     34.86207         0.000000      0.000000     -0.000145
      2.01487     -3.48986      7.56272        -0.000000     -0.000000      0.000320
      2.01487     -3.48986      5.09059         0.000000     -0.000000      0.000006
      0.00000     -2.32657      4.28007         0.000000     -0.000000      0.000131
      2.01487     -3.48986     14.88468         0.000000     -0.000000      0.000152
      0.00000     -4.65314     11.62683         0.000000     -0.000000      0.000276
 -----------------------------------------------------------------------------------
    total drift:                                0.000317      0.000190      0.010806
```

This is the unstrained structure of polymorph F1. Reduced by its symmetry, with the conventional cell in Å and degrees and one atom of each site, it is:

```
R3m; a 4.030, b 4.030, c 108.864, α 90.0, β 90.0, γ 120.0
Mg 3a 0.667 0.333 0.240
Ga 3a 0.333 0.667 0.219
Ga 3a 0.333 0.667 0.260
Ge 3a 0.667 0.333 0.017
Ge 3a 0.667 0.333 0.077
Ge 3a 0.333 0.667 0.129
Ge 3a 0.667 0.333 0.167
Ge 3a 0.000 0.000 0.227
Ge 3a 0.333 0.667 0.283
Ge 3a 0.000 0.000 0.253
Ge 3a 0.333 0.667 0.197
Ge 3a 0.000 0.000 0.159
Ge 3a 0.667 0.333 0.189
Ge 3a 0.667 0.333 0.313
Ge 3a 0.667 0.333 0.290
Ge 3a 0.333 0.667 0.009
Ge 3a 0.667 0.333 0.099
Ge 3a 0.000 0.000 0.320
Ge 3a 0.000 0.000 0.069
Ge 3a 0.000 0.000 0.047
Ge 3a 0.667 0.333 0.039
Ge 3a 0.000 0.000 0.137
Ge 3a 0.333 0.667 0.107
Mg has 12 neighbours at 2.72–3.24 Å; Ga has 4 neighbours at 2.44–2.48 Å; Ge has 4 or 7 neighbours at 2.44–2.81 Å.
```

Tensors and directions refer to the frame that has x along a and z along c. In it the conventional cell's vectors, in Å, are:

```
a = 4.0297 0.0000 0.0000
b = -2.0149 3.4899 0.0000
c = 0.0000 0.0000 108.8644
```

### The strained cells

Hooke's law in Voigt's notation is σ = C ε, where the indices 1 to 6 stand for xx, yy, zz, yz, xz and xy, and a shear is the engineering strain, twice the tensor's entry. The symmetry of this cell leaves 6 independent constants. Each strain gives six stresses, and 2 strains fix them all. Each is taken with both signs, and half the difference of the two stresses is used, which cancels the stress at rest and the term of second order. In each run the first point has the atoms carried along by the strain, and the later ones relax them at a fixed cell. The last geometry is calculated again, from its own orbitals, since the stress settles later than the energy. The forces' change between such repeats is their noise, and can take them a little over the limit.

Strain 1 is ε₃ = 2%, ε₄ = 3%.

```
point 1
DAV:  79    -0.295063559116E+03   -0.36643E-06   -0.88047E-06 32655   0.252E-02
   1 F= -.29506356E+03 E0= -.29506356E+03  d E =0.000000E+00
  in kB      -4.09128    -2.93302   -33.47312     0.00000   -15.46587     0.00000
  largest force 242.3 meV/Å
point 2
DAV:   9    -0.295087793518E+03    0.12704E-07   -0.91759E-06 38850   0.549E-02
   1 F= -.29508779E+03 E0= -.29508779E+03  d E =0.000000E+00
  in kB     -10.24040   -10.02033   -33.56483     0.00000   -13.08098     0.00000
  largest force 35.0 meV/Å
point 3
DAV:   9    -0.295088078043E+03   -0.70216E-06   -0.76522E-06 30990   0.219E-02
   1 F= -.29508808E+03 E0= -.29508808E+03  d E =0.000000E+00
  in kB      -8.74816    -8.63579   -32.36575     0.00000   -13.07883     0.00000
  largest force 7.4 meV/Å
point 4
DAV:   8    -0.295088071827E+03   -0.62480E-06   -0.77691E-06 33960   0.400E-02
   1 F= -.29508807E+03 E0= -.29508807E+03  d E =0.000000E+00
  in kB      -7.52215    -7.50938   -31.26437     0.00000   -13.04451     0.00000
  largest force 5.8 meV/Å
point 5
DAV:  14    -0.295088095701E+03   -0.29504E-07   -0.22687E-07 15120   0.541E-03
   1 F= -.29508810E+03 E0= -.29508810E+03  d E =0.000000E+00
  in kB      -7.45301    -7.37347   -31.09221     0.00000   -13.04797     0.00000
  largest force 1.7 meV/Å
point 6
DAV:  14    -0.295088095818E+03   -0.40236E-08   -0.23008E-08 14490   0.129E-03
   1 F= -.29508810E+03 E0= -.29508810E+03  d E =0.000000E+00
  in kB      -7.44271    -7.36326   -31.08348     0.00000   -13.04796     0.00000
  largest force 1.8 meV/Å
```

The last point's cell, positions and forces are:

```
  volume of cell :      520.42
      direct lattice vectors                 reciprocal lattice vectors
    -2.014869300 -3.489856000 -0.052347800    -0.248155054 -0.143574226  0.020122631
     2.014869300 -3.489856000 -0.052347800     0.248155054 -0.143168884 -0.006900198
     2.014869300  1.707607500 37.031361000     0.000000000 -0.000405342  0.027022830

 POSITION                                       TOTAL-FORCE (eV/Angst)
 -----------------------------------------------------------------------------------
      0.00000     -1.93943     26.58725        -0.000000      0.000040      0.000010
      2.01487     -0.78192     24.29330        -0.000000     -0.000752     -0.001639
      2.01487     -0.76676     28.91664         0.000000      0.000459     -0.000038
      0.00000     -2.30066      1.84734         0.000000      0.000021      0.001106
      0.00000     -2.19951      8.51179        -0.000000     -0.000038     -0.001159
      0.00000     -4.43991     14.27687         0.000000     -0.000180      0.000416
      0.00000     -2.06996     18.47135         0.000000     -0.000501     -0.000212
      2.01487     -3.11088     25.13874         0.000000      0.000178      0.000164
      2.01487     -0.68159     31.39522        -0.000000     -0.000746     -0.000484
      2.01487     -3.09217     28.00153        -0.000000     -0.000212      0.000889
      2.01487     -0.86394     21.81455         0.000000      0.000244     -0.000349
      2.01487     -3.23256     17.61587        -0.000000     -0.000134      0.000770
     -0.00000     -2.02557     20.95550         0.000000      0.000491      0.000391
     -0.00000     -1.80221     34.70333        -0.000000      0.000765     -0.000143
     -0.00000     -1.84593     32.21913         0.000000     -0.001486     -0.000067
      0.00000     -4.62717      0.97541        -0.000000      0.000415      0.000128
      0.00000     -2.15704     10.99168         0.000000      0.000271     -0.001091
      2.01487     -2.96575     35.52360         0.000000     -0.000128      0.000427
      2.01487     -3.36212      7.65347         0.000000      0.000190     -0.000606
      2.01487     -3.41706      5.15029         0.000000      0.000425      0.000013
     -0.00000     -2.25384      4.32719         0.000000      0.000644      0.000212
      2.01487     -3.27727     15.13203         0.000000     -0.000260      0.000875
      0.00000     -4.48425     11.79353        -0.000000      0.000295      0.000388
 -----------------------------------------------------------------------------------
    total drift:                               -0.000232      0.002369     -0.008329
```

Strain 1 reversed is ε₃ = −2%, ε₄ = −3%.

```
point 1
DAV:  46    -0.295041497579E+03   -0.15555E-06   -0.64700E-07 17970   0.203E-02
   1 F= -.29504150E+03 E0= -.29504150E+03  d E =0.000000E+00
  in kB       1.54428     0.46390    37.67715    -0.00000    17.07335    -0.00000
  largest force 285.6 meV/Å
point 2
DAV:  14    -0.295075731606E+03   -0.11693E-06   -0.92213E-06 34965   0.235E-02
   1 F= -.29507573E+03 E0= -.29507573E+03  d E =0.000000E+00
  in kB       5.86754     4.84191    31.47608    -0.00000    14.24819    -0.00000
  largest force 22.3 meV/Å
point 3
DAV:  10    -0.295076027306E+03   -0.31400E-06   -0.33004E-06 23580   0.166E-02
   1 F= -.29507603E+03 E0= -.29507603E+03  d E =0.000000E+00
  in kB       2.74307     1.55372    27.91786    -0.00000    14.43733    -0.00000
  largest force 12.5 meV/Å
point 4
DAV:   9    -0.295076161368E+03   -0.45642E-06   -0.62647E-07 16650   0.105E-02
   1 F= -.29507616E+03 E0= -.29507616E+03  d E =0.000000E+00
  in kB       1.75335     0.54159    26.98693    -0.00000    14.49883    -0.00000
  largest force 9.2 meV/Å
point 5
DAV:  14    -0.295076188760E+03   -0.41764E-07   -0.21963E-07 15075   0.415E-03
   1 F= -.29507619E+03 E0= -.29507619E+03  d E =0.000000E+00
  in kB       4.39530     3.21189    29.74532    -0.00000    14.49193    -0.00000
  largest force 2.2 meV/Å
point 6
DAV:  14    -0.295076194069E+03   -0.20482E-07   -0.22001E-07 14850   0.289E-03
   1 F= -.29507619E+03 E0= -.29507619E+03  d E =0.000000E+00
  in kB       4.57253     3.36565    29.90206    -0.00000    14.50160    -0.00000
  largest force 1.5 meV/Å
point 7
DAV:  14    -0.295076193731E+03    0.74797E-08   -0.17875E-08 14040   0.233E-03
   1 F= -.29507619E+03 E0= -.29507619E+03  d E =0.000000E+00
  in kB       4.38515     3.17853    29.71548    -0.00000    14.50176    -0.00000
  largest force 1.3 meV/Å
point 8
DAV:  14    -0.295076193674E+03   -0.24811E-08   -0.39784E-09 13815   0.982E-04
   1 F= -.29507619E+03 E0= -.29507619E+03  d E =0.000000E+00
  in kB       4.39381     3.18732    29.72398    -0.00000    14.50169    -0.00000
  largest force 1.2 meV/Å
```

The last point's cell, positions and forces are:

```
  volume of cell :      500.01
      direct lattice vectors                 reciprocal lattice vectors
    -2.014869300 -3.489856000  0.052347800    -0.248155054 -0.143024029  0.016557256
     2.014869300 -3.489856000  0.052347800     0.248155054 -0.143445919 -0.011568800
     2.014869300  0.618963100 35.544936400     0.000000000  0.000421891  0.028126056

 POSITION                                       TOTAL-FORCE (eV/Angst)
 -----------------------------------------------------------------------------------
      0.00000     -2.72857     25.61363         0.000000     -0.000095      0.000051
      2.01487     -1.56533     23.40666         0.000000      0.000117     -0.000183
      2.01487     -1.56565     27.78535        -0.000000      0.000192     -0.000023
     -0.00000     -2.34414      1.81472         0.000000     -0.000006     -0.000230
      0.00000     -2.44344      8.23172        -0.000000     -0.000093     -0.000206
     -0.00000     -4.86321     13.88074         0.000000     -0.000253      0.000218
     -0.00000     -2.58402     17.81543         0.000000     -0.000934      0.000046
      2.01487     -3.88709     24.25396        -0.000000     -0.000378     -0.000115
      2.01487     -1.65017     30.19475         0.000000     -0.001098      0.000341
      2.01487     -3.89568     27.00777         0.000000      0.000292      0.000119
      2.01487     -1.46464     20.99746         0.000000      0.000823     -0.000174
      2.01487     -3.74761     17.06001        -0.000000     -0.000541      0.000163
      0.00000     -2.62942     20.23891        -0.000000      0.001229     -0.000039
      0.00000     -2.85121     33.41090        -0.000000      0.000988      0.000061
      0.00000     -2.81075     30.98781         0.000000     -0.000513     -0.000174
      0.00000     -4.67233      1.07827        -0.000000     -0.000659      0.000263
      0.00000     -2.49029     10.65178        -0.000000     -0.000291      0.000158
      2.01487     -4.01292     34.20033         0.000000      0.001229     -0.000102
      2.01487     -3.60716      7.47211         0.000000     -0.000312      0.000266
      2.01487     -3.54799      5.02849         0.000000      0.000460     -0.000329
     -0.00000     -2.38625      4.23439         0.000000      0.000195      0.000276
      2.01487     -3.69957     14.63678         0.000000     -0.000137     -0.000105
      0.00000     -4.81635     11.45794        -0.000000     -0.000214     -0.000282
 -----------------------------------------------------------------------------------
    total drift:                               -0.000200     -0.004434     -0.004272
```

Strain 2 is ε₁ = 2%.

```
point 1
DAV:   5    -0.295142833430E+03   -0.42218E-05   -0.11991E-05 24210   0.218E-02
   1 F= -.29514283E+03 E0= -.29514283E+03  d E =0.000000E+00
  in kB     -33.68640    -8.88707    -5.39556    -0.00000    -0.34707     0.00000
  largest force 154.2 meV/Å
point 2
DAV:   5    -0.295142835181E+03   -0.16315E-05   -0.69396E-06 23040   0.178E-02
   1 F= -.29514284E+03 E0= -.29514284E+03  d E =0.000000E+00
  in kB     -33.58515    -8.78571    -5.29539     0.00000    -0.34725     0.00000
  largest force 154.2 meV/Å
point 3
DAV:  76    -0.295143070536E+03   -0.18365E-07   -0.47117E-06 27300   0.149E-02
   1 F= -.29514307E+03 E0= -.29514307E+03  d E =0.000000E+00
  in kB     -26.90904    -2.22121     1.05656     0.00000    -0.36195    -0.00000
  largest force 171.1 meV/Å
point 4
DAV:  13    -0.295155669536E+03   -0.47283E-06   -0.83802E-07 16860   0.321E-02
   1 F= -.29515567E+03 E0= -.29515567E+03  d E =0.000000E+00
  in kB     -29.98463   -11.07342    -8.23989     0.00000    -0.21915     0.00000
  largest force 35.1 meV/Å
point 5
DAV:   9    -0.295155813395E+03   -0.11987E-06   -0.97358E-06 35745   0.278E-02
   1 F= -.29515581E+03 E0= -.29515581E+03  d E =0.000000E+00
  in kB     -30.86900   -11.99948    -9.12920     0.00000    -0.18184     0.00000
  largest force 7.4 meV/Å
point 6
DAV:   9    -0.295155907140E+03   -0.33919E-06   -0.93027E-06 35460   0.229E-02
   1 F= -.29515591E+03 E0= -.29515591E+03  d E =0.000000E+00
  in kB     -30.71877   -11.98093    -9.00032     0.00000    -0.16406     0.00000
  largest force 19.0 meV/Å
point 7
DAV:  14    -0.295155918017E+03   -0.30399E-07   -0.22963E-07 14895   0.418E-03
   1 F= -.29515592E+03 E0= -.29515592E+03  d E =0.000000E+00
  in kB     -29.55722   -10.76260    -7.82606     0.00000    -0.19285     0.00000
  largest force 2.6 meV/Å
point 8
DAV:  14    -0.295155950791E+03   -0.10907E-07   -0.17243E-07 14400   0.344E-03
   1 F= -.29515595E+03 E0= -.29515595E+03  d E =0.000000E+00
  in kB     -29.51484   -10.79004    -7.84146     0.00000    -0.18862     0.00000
  largest force 3.4 meV/Å
point 9
DAV:  14    -0.295155964988E+03   -0.48261E-07   -0.30399E-07 14220   0.409E-03
   1 F= -.29515596E+03 E0= -.29515596E+03  d E =0.000000E+00
  in kB     -29.32700   -10.64876    -7.67624     0.00000    -0.18972     0.00000
  largest force 1.4 meV/Å
point 10
DAV:  14    -0.295155965350E+03    0.89494E-09   -0.13559E-08 13770   0.210E-03
   1 F= -.29515597E+03 E0= -.29515597E+03  d E =0.000000E+00
  in kB     -29.51015   -10.83412    -7.85873     0.00000    -0.18970     0.00000
  largest force 1.3 meV/Å
point 11
DAV:  14    -0.295155965347E+03    0.61191E-08   -0.66257E-09 13725   0.188E-03
   1 F= -.29515597E+03 E0= -.29515597E+03  d E =0.000000E+00
  in kB     -29.50658   -10.83033    -7.85552     0.00000    -0.18968     0.00000
  largest force 1.3 meV/Å
```

Further known sources of error: a numerical error that none of the above covers.
